# A pull to the peak of the stress for S2: Co12PbO19

Its self-consistent runs, the preliminary ones and those for corrections included. Energies and band edges depend on the program, functional, cutoff and k-points
| Program | Functional | Cutoff (eV) | Cell | Å³/atom | k-points | Energy (eV) | Pressure (GPa) | Largest force (eV/Å) |
| --- | --- | --- | --- | --- | --- | --- | --- | --- |
| Our DFT code | r2scan+rvv10 (spin) | 500 | Pb1Co12O19 | 9.512 | 7 | −84275.59805 | −0.528 | 0.0719 |
| Our DFT code | r2scan+rvv10 (spin) | 500 | Pb1Co12O19 | 9.496 | 28 | −84275.60412 | 0.018 | 0.0063 |
| Our DFT code | r2scan+rvv10 (spin) | 500 | Pb1Co12O19 | 9.496 | 44 | −84275.60242 | 0.021 | 0.0063 |
| Our DFT code | r2scan+rvv10 (spin) | 500 | Pb1Co12O19 | 9.538 | 31 | −84275.58634 | −0.415 | 0.0009 |
| Our DFT code | r2scan+rvv10 (spin) | 500 | Pb1Co12O19 | 9.673 | 31 | −84275.54383 | −3.268 | 0.0010 |
| Our DFT code | r2scan+rvv10 (spin) | 500 | Pb1Co12O19 | 9.545 | 31 | −84275.58646 | −0.579 | 0.0012 |
| Our DFT code | r2scan+rvv10 (spin) | 500 | Pb1Co12O19 | 9.687 | 31 | −84275.33964 | −2.309 | 0.0011 |
| Our DFT code | r2scan+rvv10 (spin) | 500 | Pb1Co12O19 | 9.689 | 31 | −84275.33963 | −2.355 | 0.0017 |
| Our DFT code | r2scan+rvv10 (spin) | 500 | Pb1Co12O19 | 9.871 | 31 | −84274.54362 | −4.638 | 0.0044 |
| Our DFT code | r2scan+rvv10 (spin) | 500 | Pb1Co12O19 | 9.881 | 31 | −84274.54393 | −4.841 | 0.0078 |
| Our DFT code | r2scan+rvv10 (spin) | 500 | Pb1Co12O19 | 10.061 | 31 | −84273.21474 | −6.934 | 0.0037 |
| Our DFT code | r2scan+rvv10 (spin) | 500 | Pb1Co12O19 | 10.083 | 31 | −84273.21606 | −7.276 | 0.0099 |
| Our DFT code | r2scan+rvv10 (spin) | 500 | Pb1Co12O19 | 10.275 | 31 | −84271.41146 | −8.806 | 0.0083 |
| Our DFT code | r2scan+rvv10 (spin) | 500 | Pb1Co12O19 | 10.316 | 31 | −84271.41516 | −9.347 | 0.0039 |
| Our DFT code | r2scan+rvv10 (spin) | 500 | Pb1Co12O19 | 10.541 | 31 | −84269.27801 | −9.732 | 0.0080 |
| Our DFT code | r2scan+rvv10 (spin) | 500 | Pb1Co12O19 | 10.602 | 31 | −84269.28532 | −10.228 | 0.0086 |
| Our DFT code | r2scan+rvv10 (spin) | 500 | Pb1Co12O19 | 10.883 | 31 | −84267.99698 | 4.197 | 0.0293 |
| Our DFT code | r2scan+rvv10 (spin) | 500 | Pb1Co12O19 | 10.883 | 31 | −84268.96456 | 5.400 | 0.0061 |
| Our DFT code | r2scan+rvv10 (spin) | 500 | Pb1Co12O19 | 11.369 | 31 | −84270.07878 | 1.816 | 0.0070 |
| Our DFT code | r2scan+rvv10 (spin) | 500 | Pb1Co12O19 | 11.766 | 31 | −84270.28665 | −1.143 | 0.0034 |
| Our DFT code | r2scan+rvv10 (spin) | 500 | Pb1Co12O19 | 11.781 | 31 | −84270.28697 | −1.256 | 0.0026 |
| Our DFT code | r2scan+rvv10 (spin) | 500 | Pb1Co12O19 | 10.459 | 31 | −84270.37722 | −10.192 | 0.0059 |
| Our DFT code | r2scan+rvv10 (spin) | 500 | Pb1Co12O19 | 10.743 | 31 | −84268.48180 | 0.438 | 0.0089 |
| Our DFT code | r2scan+rvv10 (spin) | 500 | Pb1Co12O19 | 11.222 | 31 | −84269.03082 |  | 0.1423 |
| Our DFT code | r2scan+rvv10 (spin) | 500 | Pb1Co12O19 | 11.222 | 31 | −84270.00266 | 0.440 | 0.0057 |
| Our DFT code | r2scan+rvv10 (spin) | 500 | Pb1Co12O19 | 11.694 | 31 | −84270.42877 | −2.607 | 0.0021 |
| Our DFT code | r2scan+rvv10 (spin) | 500 | Pb1Co12O19 | 11.554 | 31 | −84270.45150 | −1.639 | 0.0021 |
| Our DFT code | r2scan+rvv10 (spin) | 500 | Pb1Co12O19 | 10.673 | 31 | −84268.79429 | −2.359 | 0.0099 |
| Our DFT code | r2scan+rvv10 (spin) | 500 | Pb1Co12O19 | 11.094 | 31 | −84270.10518 | 0.115 | 0.0033 |
| Our DFT code | r2scan+rvv10 (spin) | 500 | Pb1Co12O19 | 11.578 | 31 | −84270.52952 | −2.861 | 0.0050 |
| Our DFT code | r2scan+rvv10 (spin) | 500 | Pb1Co12O19 | 11.436 | 31 | −84270.55285 | −1.867 | 0.0099 |
| Our DFT code | r2scan+rvv10 (spin) | 500 | Pb1Co12O19 | 11.441 | 31 | −84270.55289 | −1.936 | 0.0084 |
